# The insertion of one atom for S2: RbXeF3

Its self-consistent runs, the preliminary ones and those for corrections included. Energies and band edges depend on the cutoff and k-points, and different programs and functionals share no zero
| Program | Functional | Cutoff (eV) | Cell | Å³/atom | k-points | Energy (eV) | Pressure (GPa) | Largest force (eV/Å) |
| --- | --- | --- | --- | --- | --- | --- | --- | --- |
| VASP | r2scan+rvv10 | 600 | Rb8Xe8F24H1 | 22.502 | 5 | −445.98925 | −2.063 | 2.2712 |
| VASP | r2scan+rvv10 (spin) | 600 | Rb8Xe8F24H1 | 22.502 | 5 | −446.02562 | −2.045 | 2.2738 |
| VASP | r2scan+rvv10 (spin) | 600 | Rb8Xe8F24H1 | 20.595 | 5 | −447.25742 | 0.040 | 0.0353 |
| VASP | r2scan+rvv10 | 600 | Rb8Xe8F24H1 | 22.981 | 5 | −446.12255 | −1.759 | 0.8082 |
| VASP | r2scan+rvv10 (spin) | 600 | Rb8Xe8F24H1 | 22.981 | 5 | −446.15122 | −1.740 | 0.8049 |
| VASP | r2scan+rvv10 (spin) | 600 | Rb8Xe8F24H1 | 22.981 | 5 | −446.15469 | −1.742 | 0.8039 |
| VASP | r2scan+rvv10 (spin) | 600 | Rb8Xe8F24H1 | 21.211 | 5 | −447.56611 | 0.045 | 0.0390 |
| VASP | r2scan+rvv10 (spin) | 600 | Rb8Xe8F24H1 | 21.291 | 5 | −447.56909 | −0.046 | 0.0057 |
| VASP | r2scan+rvv10 (spin) | 600 | Rb8Xe8F24H1 | 21.291 | 7 | −447.56908 | −0.045 | 0.0056 |
| VASP | r2scan+rvv10 | 600 | Rb8Xe8F24 | 20.603 | 4 | −442.25576 | 0.000 | 0.0055 |
| VASP | r2scan+rvv10 | 600 | Rb8Xe8F24 | 20.603 | 6 | −442.25372 | −0.011 | 0.0056 |
| VASP | r2scan+rvv10 (spin) | 600 | Rb8Xe8F24 | 20.612 | 5 | −442.25299 | −0.009 | 0.0151 |
| VASP | r2scan+rvv10 (spin) | 600 | Rb8Xe8F24 | 20.588 | 5 | −442.25331 | 0.028 | 0.0145 |
| VASP | r2scan+rvv10 | 600 | Rb8Xe8F24 | 20.612 | 7 | −442.25262 | −0.005 | 0.0148 |
